# The study of a defect in HSE06 for F1-1: Ba12Mg7Be2As6Cl24

Its self-consistent runs, the preliminary ones and those for corrections included. Energies and band edges depend on the cutoff and k-points, and different programs and functionals share no zero. A gap that is reported also takes in k-points off these meshes
| Program | Functional | Cutoff (eV) | Cell | Å³/atom | k-points | Energy (eV) | Band edges on its mesh (eV) | Pressure (GPa) | Largest force (eV/Å) |
| --- | --- | --- | --- | --- | --- | --- | --- | --- | --- |
| Our DFT code | r2scan+rvv10 | 500 | Ba12Mg7Be2As6Cl24 | 28.406 | 6 | −140497.12375 | 5.6374 7.7148 | 0.040 | 0.0304 |
| Our DFT code | r2scan+rvv10 | 500 | Ba12Mg7Be2As6Cl24 | 28.422 | 6 | −140497.12495 | 5.6303 7.7082 | 0.000 | 0.0018 |
| Our DFT code | r2scan+rvv10 | 500 | Ba12Mg7Be2As6Cl24 | 28.422 | 18 | −140497.12853 | 5.6301 7.7079 | 0.001 | 0.0043 |
| Our DFT code | r2scan (the frozen core as stored) | 500 | Ba12Mg7Be2As6Cl24 | 28.422 | 6 | −140549.49560 | 5.6553 7.7602 | 0.677 | 0.0513 |
| Our DFT code | r2scan (the frozen core as stored) | 500 | Ba12Mg7Be2As6Cl24 | 28.422 | 18 | −140549.49907 | 5.6551 7.7599 | 0.677 | 0.0514 |
| Our DFT code | r2scan (the frozen core as stored) | 500 | Ba12Mg7Be2As6Cl24 | 28.422 | 18 | −140549.49907 | 5.6551 7.7599 |  |  |
| Our DFT code | hse06 (the frozen core as stored) | 500 | Ba12Mg7Be2As6Cl24 | 28.422 | 3 | −140276.94843 | 5.3815 7.8144 |  |  |
| Our DFT code | r2scan (the frozen core as stored) | 500 | Ba12Mg7Be2As6Cl24 | 28.422 | 10 | −140549.49892 | 5.6551 7.7601 | 0.677 | 0.0515 |
| VASP | r2scan | 330 | Ba12Mg7Be2As6Cl24 | 28.422 | 10 | −699.06289 |  | 1.004 | 0.0722 |
| VASP | r2scan+rvv10 | 330 | Ba12Mg7Be2As6Cl24 | 28.422 | 10 | −689.76642 |  | 0.405 | 0.0583 |
| Our DFT code | r2scan | 500 | Ba12Mg7Be2As6Cl24 | 28.422 | 6 | −140549.51369 | 5.6576 7.7629 | 0.688 | 0.0474 |
| Our DFT code | r2scan | 500 | Ba12Mg7Be2As6Cl24 | 28.422 | 18 | −140549.51715 | 5.6574 7.7627 | 0.688 | 0.0476 |
| Our DFT code | r2scan | 500 | Ba12Mg7Be2As6Cl24 | 28.422 | 6 | −140549.51369 | 5.6576 7.7629 |  |  |
| Our DFT code | r2scan | 500 | Ba12Mg7Be2As6Cl24 | 28.422 | 7 | −140549.51706 | 5.6574 7.8111 |  |  |

Its other runs
| Program | Run | Functional | Cutoff or basis | Atoms | k-mesh | Charge | Energy (eV) | Levels round the gap (eV) |
| --- | --- | --- | --- | --- | --- | --- | --- | --- |
| VASP | supercell | pbesol | 300 eV | 102 | one point |  | −440.91931 | 1.971 2.205 4.208 4.254 |
| VASP | supercell | pbesol | 300 eV | 102 | one point | -1 | −438.12291 | 2.085 2.296 4.227 4.346 |
| VASP | supercell | pbesol | 300 eV | 102 | one point | -1 | −437.94621 | 2.104 2.313 4.225 4.271 |
| VASP | supercell | pbesol | 300 eV | 102 | one point | -1 | −438.23624 | 2.056 2.292 4.243 4.292 |
| VASP | supercell | pbesol | 300 eV | 102 | one point | +1 | −443.29974 | 1.869 2.066 3.320 4.095 |
| VASP | supercell | pbesol | 300 eV | 102 | one point | +1 | −443.26218 | 1.887 2.075 3.309 4.105 |
| VASP | supercell | pbesol | 300 eV | 102 | one point | +1 | −443.29942 | 1.864 2.066 3.316 4.093 |
| VASP | supercell | pbesol | 300 eV | 102 | one point | -1 | −438.23786 | 2.064 2.291 4.255 4.302 |
| VASP | supercell | pbesol | 300 eV | 102 | one point |  | −440.56829 | 1.966 2.225 4.179 4.221; 1.868 2.044 2.376 4.186 |
| VASP | supercell | pbesol | 300 eV | 102 | one point |  | −440.55373 | 2.059 2.365 4.206 4.253; 1.946 2.117 2.644 4.214 |
| VASP | supercell | pbesol | 300 eV | 102 | one point |  | −440.56809 | 1.961 2.216 4.180 4.222; 1.865 2.039 2.365 4.187 |
| VASP | supercell | r2scan+rvv10 | 330 eV | 102 | one point |  | −1379.63197 | 1.811 2.082 4.438 4.506 |
| VASP | supercell | r2scan+rvv10 | 330 eV | 102 | one point | -1 | −1374.96451 | 1.988 2.260 4.559 4.628 |
| VASP | supercell | r2scan+rvv10 | 330 eV | 102 | one point | +1 | −1379.85639 | 1.708 1.933 3.328 4.294 |
| VASP | supercell | r2scan+rvv10 | 330 eV | 102 | one point |  | −1377.28435 | 1.911 2.197 4.443 4.521; 1.819 2.019 2.732 4.445 |
| VASP | supercell distorted for a carrier | pbesol | 300 eV | 102 | one point | -1 | −437.86728 | 2.304 2.930 4.361 4.459 |
| VASP | supercell distorted for a carrier | pbesol | 300 eV | 102 | one point | -1 | −437.85611 | 2.311 2.942 4.367 4.466 |
| VASP | supercell distorted for a carrier | pbesol | 300 eV | 102 | one point | -1 | −437.85175 | 2.300 2.943 4.363 4.467 |
| VASP | supercell distorted for a carrier | pbesol | 300 eV | 102 | one point | -1 | −437.87673 | 2.313 2.918 4.364 4.457 |
| VASP | supercell distorted for a carrier | r2scan+rvv10 | 330 eV | 102 | one point | -1 | −1374.57241 | 2.238 2.901 4.650 4.762 |
| VASP | supercell | pbesol | 300 eV | 102 | one point | -1 | −438.23776 | 2.064 2.295 4.255 4.300 |
| VASP | supercell | pbesol | 300 eV | 102 | one point |  | −440.84199 | 2.033 2.261 4.209 4.264 |
| VASP | supercell | hse06 | 330 eV | 102 | one point | +1 | −484.31604 | 1.434 1.663 3.522 4.404 |
| VASP | supercell | hse06 | 330 eV | 102 | one point |  | −481.87872 | 1.538 1.825 4.551 4.615 |
| VASP | supercell | hse06 | 330 eV | 102 | one point |  | −481.60738 | 1.635 1.937 4.552 4.628; 1.560 1.772 2.838 4.556 |
| VASP | supercell | hse06 | 330 eV | 102 | one point | -1 | −479.37853 | 1.716 2.000 4.673 4.738 |
| VASP | supercell | hse06 | 330 eV | 102 | one point |  | −481.57320 | 1.565 1.847 4.557 4.621; 1.522 1.727 2.551 4.560 |
